# Searches of neighbouring compositions: Cs8Sr2Mn2HgPb3Br24

DFT here is VASP in r²SCAN+rVV10. “The potential” is a learned interatomic potential.

Cs2HgPbBr6, as DFT relaxed it:
P21/m; a 9.691, b 4.564, c 16.196, α 90.0, β 92.3, γ 90.0
Cs 2e 0.079 0.250 0.821
Cs 2e 0.576 0.250 0.666
Hg 2e 0.173 0.750 0.544
Pb 2e 0.660 0.750 0.937
Br 2e 0.334 0.250 0.494
Br 2e 0.838 0.250 0.003
Br 2e 0.034 0.750 0.403
Br 2e 0.539 0.750 0.120
Br 2e 0.276 0.750 0.694
Br 2e 0.796 0.750 0.784
Cs has 9 Br at 3.57–3.98 Å; Hg has 4 Br at 2.59–2.90 Å; Pb has 6 Br at 2.85–3.23 Å.

The relaxation of Cs2HgPbBr6 on the coarser k-mesh, printed by the script:
step   energy/eV  volume/Å³  force/(eV/Å)  pressure/GPa  cycles
   1  -497.01599    702.473        0.2914         0.782       8
   2  -497.03142    716.613        0.2847         0.411      11
   3  -497.07136    716.748        0.0631         0.022      17
   4  -497.07361    715.718        0.0153         0.036      12

VASP's OSZICAR for Cs2HgPbBr6, on the final 5×3×2 k-mesh:
       N       E                     dE             d eps       ncg     rms          rms(c)
DAV:   1    -0.497074356596E+03   -0.49707E+03   -0.35584E+00  3446   0.104E+01    0.268E+00
DAV:   2    -0.497078940846E+03   -0.45843E-02   -0.29911E-01  5032   0.323E+00    0.219E+00
DAV:   3    -0.497071970210E+03    0.69706E-02   -0.25625E-02  4370   0.735E-01    0.127E+00
DAV:   4    -0.497071596051E+03    0.37416E-03   -0.99669E-03  4672   0.392E-01    0.306E-01
DAV:   5    -0.497071772267E+03   -0.17622E-03   -0.10420E-03  4856   0.133E-01    0.532E-02
DAV:   6    -0.497071781368E+03   -0.91009E-05   -0.92588E-05  4272   0.520E-02    0.168E-02
DAV:   7    -0.497071785936E+03   -0.45683E-05   -0.10655E-05  2448   0.190E-02
   1 F= -.49707179E+03 E0= -.49707179E+03  d E =-.485297-131

Cs2SrPbBr6, as DFT relaxed it:
P21/m; a 9.690, b 4.603, c 16.745, α 90.0, β 90.7, γ 90.0
Cs 2e 0.585 0.250 0.324
Cs 2e 0.090 0.250 0.170
Sr 2e 0.830 0.250 0.560
Pb 2e 0.335 0.250 0.937
Br 2e 0.696 0.250 0.717
Br 2e 0.193 0.250 0.785
Br 2e 0.837 0.250 0.999
Br 2e 0.339 0.250 0.506
Br 2e 0.971 0.250 0.395
Br 2e 0.472 0.250 0.112
Cs has 9 Br at 3.62–3.95 Å; Sr has 6 Br at 2.94–3.11 Å; Pb has 6 Br at 2.87–3.20 Å.

The relaxation of Cs2SrPbBr6 on the coarser k-mesh, printed by the script:
step   energy/eV  volume/Å³  force/(eV/Å)  pressure/GPa  cycles
   1  -449.84828    734.358        0.1157         0.457      11
   2  -449.85992     749.14        0.1165         0.089      12
   3  -449.86803    746.848        0.0094         0.003      15

VASP's OSZICAR for Cs2SrPbBr6, on the final 5×3×2 k-mesh:
       N       E                     dE             d eps       ncg     rms          rms(c)
DAV:   1    -0.449882056462E+03   -0.44988E+03   -0.39265E+00  3520   0.116E+01    0.150E+01
DAV:   2    -0.449915989714E+03   -0.33933E-01   -0.85941E-01  4208   0.366E+00    0.105E+01
DAV:   3    -0.449871323397E+03    0.44666E-01   -0.25987E-01  4120   0.328E+00    0.549E+00
DAV:   4    -0.449872856439E+03   -0.15330E-02   -0.12371E-01  3872   0.166E+00    0.123E+00
DAV:   5    -0.449870250943E+03    0.26055E-02   -0.13710E-02  4128   0.486E-01    0.274E-01
DAV:   6    -0.449869704533E+03    0.54641E-03   -0.45671E-03  3920   0.245E-01    0.575E-01
DAV:   7    -0.449869276895E+03    0.42764E-03   -0.99508E-04  4320   0.198E-01    0.492E-02
DAV:   8    -0.449869236015E+03    0.40880E-04   -0.94462E-04  4024   0.111E-01    0.972E-02
DAV:   9    -0.449869265015E+03   -0.28999E-04   -0.28588E-04  3200   0.493E-02    0.156E-02
DAV:  10    -0.449869266544E+03   -0.15295E-05   -0.30993E-05  3216   0.237E-02
   1 F= -.44986927E+03 E0= -.44986927E+03  d E =-.564065E-44

Cs2MnHgBr6, as DFT relaxed it:
P21/c; a 15.777, b 6.532, c 15.203, α 90.0, β 118.6, γ 90.0
Cs 4e 0.815 0.679 0.918
Cs 4e 0.668 0.294 0.576
Mn 4e 0.501 0.957 0.750
Hg 4e 0.030 0.074 0.207
Br 4e 0.656 0.207 0.819
Br 4e 0.569 0.707 0.663
Br 4e 0.579 0.794 0.411
Br 4e 0.893 0.329 0.537
Br 4e 0.800 0.818 0.664
Br 4e 0.939 0.336 0.821
Cs has 10 or 11 Br at 3.60–4.13 Å; Mn has 6 Br at 2.65–2.71 Å; Hg has 4 Br at 2.53–2.79 Å.

The relaxation of Cs2MnHgBr6 on the coarser k-mesh, printed by the script:
step   energy/eV  volume/Å³  force/(eV/Å)  pressure/GPa  cycles
   1  -838.00179   1348.923        0.2413         0.582      22
   2  -838.01969   1376.069        0.2436         0.274      21
   3  -838.07936   1374.255        0.0581         0.012      16
   4  -838.08798   1373.356        0.0549         0.005      13
   5  -838.09417   1373.994        0.0225          0.03      19
   6  -838.08566   1377.303        0.0697         -0.02      17
   7  -838.09589   1374.928        0.0157         0.011      15

VASP's OSZICAR for Cs2MnHgBr6, on the final 4×2×2 k-mesh:
       N       E                     dE             d eps       ncg     rms          rms(c)
DAV:   1     0.604198108244E+04    0.60420E+04   -0.17300E+05 12544   0.173E+03
DAV:   2     0.887275402913E+03   -0.51547E+04   -0.49484E+04 17348   0.829E+02
DAV:   3    -0.569442940569E+03   -0.14567E+04   -0.13710E+04 21984   0.536E+02
DAV:   4    -0.897416842826E+03   -0.32797E+03   -0.31634E+03 22472   0.272E+02
DAV:   5    -0.947845725261E+03   -0.50429E+02   -0.49164E+02 22544   0.108E+02
DAV:   6    -0.956906619701E+03   -0.90609E+01   -0.87788E+01 22624   0.453E+01    0.743E+01
DAV:   7    -0.837237870654E+03    0.11967E+03   -0.20734E+02 19744   0.823E+01    0.434E+01
DAV:   8    -0.839239104183E+03   -0.20012E+01   -0.20306E+01 21776   0.264E+01    0.361E+01
DAV:   9    -0.837561873157E+03    0.16772E+01   -0.18490E+01 19960   0.343E+01    0.158E+01
DAV:  10    -0.838547661693E+03   -0.98579E+00   -0.40448E+00 21296   0.906E+00    0.120E+01
DAV:  11    -0.838701180315E+03   -0.15352E+00   -0.56996E-01 21200   0.443E+00    0.478E+00
DAV:  12    -0.838335103168E+03    0.36608E+00   -0.87588E-01 20320   0.645E+00    0.396E+00
DAV:  13    -0.838297759408E+03    0.37344E-01   -0.58936E-01 21544   0.279E+00    0.128E+00
DAV:  14    -0.838299433571E+03   -0.16742E-02   -0.68644E-02 21444   0.159E+00    0.469E-01
DAV:  15    -0.838296174909E+03    0.32587E-02   -0.64614E-03 21672   0.477E-01    0.679E-01
DAV:  16    -0.838286941642E+03    0.92333E-02   -0.43606E-03 19752   0.602E-01    0.196E-01
DAV:  17    -0.838281688497E+03    0.52531E-02   -0.95692E-03 19616   0.550E-01    0.299E-01
DAV:  18    -0.838281386304E+03    0.30219E-03   -0.95862E-03 19808   0.381E-01    0.166E-01
DAV:  19    -0.838281690267E+03   -0.30396E-03   -0.20146E-03 18496   0.203E-01    0.127E-01
DAV:  20    -0.838281742526E+03   -0.52259E-04   -0.31722E-04 17112   0.163E-01    0.204E-01
DAV:  21    -0.838282020997E+03   -0.27847E-03   -0.48852E-04 17192   0.842E-02    0.539E-02
DAV:  22    -0.838282005756E+03    0.15241E-04   -0.96921E-05 14064   0.621E-02    0.349E-02
DAV:  23    -0.838282011642E+03   -0.58862E-05   -0.10134E-05  9000   0.315E-02
   1 F= -.83828201E+03 E0= -.83828201E+03  d E =-.114042E-33  mag=    19.9996

CsSrPbBr5, as DFT relaxed it:
Cmc21; a 14.909, b 12.001, c 12.099, α 90.0, β 90.0, γ 90.0
Cs 8b 0.249 0.000 0.747
Sr 4a 0.500 0.751 0.350
Sr 4a 0.500 0.097 0.503
Pb 4a 0.500 0.757 0.673
Pb 4a 0.500 0.417 0.515
Br 8b 0.630 0.752 0.851
Br 8b 0.370 0.752 0.151
Br 4a 0.500 0.002 0.249
Br 8b 0.369 0.900 0.497
Br 8b 0.130 0.097 0.495
Br 4a 0.500 0.501 0.745
Cs has 10 Br at 3.66–3.74 Å; Sr has 8 Br at 3.06–3.28 Å; Pb has 8 Br at 2.90–3.47 Å.

The relaxation of CsSrPbBr5 on the coarser k-mesh, printed by the script:
step   energy/eV  volume/Å³  force/(eV/Å)  pressure/GPa  cycles
   1  -725.85324   1063.568        0.3205         0.776       8
   2   -725.8742   1084.963        0.3132         0.408      11
   3  -725.93816   1082.434        0.0341         0.052      14

VASP's OSZICAR for CsSrPbBr5, on the final 3×3×2 k-mesh:
       N       E                     dE             d eps       ncg     rms          rms(c)
DAV:   1    -0.726009101992E+03   -0.72601E+03   -0.56853E+00  3472   0.113E+01    0.165E+01
DAV:   2    -0.726034192458E+03   -0.25090E-01   -0.49045E-01  4840   0.308E+00    0.114E+01
DAV:   3    -0.726031204132E+03    0.29883E-02   -0.20173E-01  3528   0.209E+00    0.584E+00
DAV:   4    -0.726022409884E+03    0.87942E-02   -0.75786E-02  4312   0.134E+00    0.171E+00
DAV:   5    -0.726022893495E+03   -0.48361E-03   -0.65757E-03  4624   0.343E-01    0.101E+00
DAV:   6    -0.726022930285E+03   -0.36789E-04   -0.56397E-04  4616   0.112E-01    0.184E-01
DAV:   7    -0.726022904524E+03    0.25761E-04   -0.13177E-04  3920   0.673E-02    0.343E-02
DAV:   8    -0.726022899850E+03    0.46741E-05   -0.17274E-05  2472   0.282E-02
   1 F= -.72602290E+03 E0= -.72602290E+03  d E =-.448411E-91

CsSrBr3, as DFT relaxed it:
Cmcm; a 4.509, b 14.580, c 11.569, α 90.0, β 90.0, γ 90.0
Cs 4c 0.000 0.248 0.250
Sr 4b 0.500 0.000 0.500
Br 8f 0.000 0.137 0.544
Br 4c 0.500 0.055 0.250
Cs has 8 Br at 3.60–3.77 Å; Sr has 6 Br at 3.00–3.06 Å.

The relaxation of CsSrBr3 on the coarser k-mesh, printed by the script:
step   energy/eV  volume/Å³  force/(eV/Å)  pressure/GPa  cycles
   1  -192.86985    397.225         0.021        -0.625       8
   2  -192.89393    389.317        0.0202        -0.317      12
   3  -192.90438    380.315        0.0095         0.047      11

VASP's OSZICAR for CsSrBr3, on the final 6×3×2 k-mesh:
       N       E                     dE             d eps       ncg     rms          rms(c)
DAV:   1    -0.192924380710E+03   -0.19292E+03   -0.20651E+00  2120   0.755E+00    0.177E+01
DAV:   2    -0.192910649313E+03    0.13731E-01   -0.71535E-02  2704   0.173E+00    0.956E+00
DAV:   3    -0.192905542656E+03    0.51067E-02   -0.61476E-02  2416   0.927E-01    0.863E-01
DAV:   4    -0.192904961517E+03    0.58114E-03   -0.92567E-03  2408   0.434E-01    0.129E+00
DAV:   5    -0.192905056674E+03   -0.95157E-04   -0.52470E-04  2864   0.115E-01    0.103E-01
DAV:   6    -0.192905060209E+03   -0.35347E-05   -0.35899E-05  2856   0.261E-02    0.113E-01
DAV:   7    -0.192905063097E+03   -0.28883E-05   -0.15701E-05  2472   0.169E-02
   1 F= -.19290506E+03 E0= -.19290506E+03  d E =-.603701E-21

CsHg2Br5, as DFT relaxed it:
P21/m; a 8.470, b 6.316, c 10.515, α 90.0, β 102.1, γ 90.0
Cs 2e 0.445 0.750 0.757
Hg 2e 0.002 0.250 0.868
Hg 2e 0.135 0.250 0.435
Br 2e 0.003 0.750 0.809
Br 2e 0.581 0.750 0.438
Br 2e 0.711 0.250 0.865
Br 2e 0.299 0.250 0.900
Br 2e 0.111 0.750 0.441
Cs has 11 Br at 3.74–4.44 Å; Hg has 2 or 3 Br at 2.46–2.68 Å.

The relaxation of CsHg2Br5 on the coarser k-mesh, printed by the script:
step   energy/eV  volume/Å³  force/(eV/Å)  pressure/GPa  cycles
   1  -392.96954    585.729        0.0785        -0.668      10
   2  -393.00671    574.088        0.0721        -0.465      13
   3  -393.04542    552.042        0.0633          0.06      17
   4  -393.04691    554.094        0.0353         0.078      15
   5  -393.05045    554.944         0.042         0.025      13
   6  -393.05345    554.026        0.1338        -0.055      13
   7  -393.05751     553.93        0.0234        -0.037      12
   8  -393.05954    551.135         0.011         0.004      11
   9  -393.06058    546.946        0.0489         0.116      16
  10  -393.06166    549.138        0.0219         0.065      11
  11  -393.06223    550.015        0.0064         0.011      11

VASP's OSZICAR for CsHg2Br5, on the final 4×3×3 k-mesh:
       N       E                     dE             d eps       ncg     rms          rms(c)
DAV:   1    -0.393116206082E+03   -0.39312E+03   -0.33471E+00  3970   0.116E+01    0.298E+00
DAV:   2    -0.393095966401E+03    0.20240E-01   -0.19039E-01  5024   0.319E+00    0.189E+00
DAV:   3    -0.393093554914E+03    0.24115E-02   -0.38811E-02  4600   0.116E+00    0.611E-01
DAV:   4    -0.393093805144E+03   -0.25023E-03   -0.41469E-03  4824   0.517E-01    0.376E-01
DAV:   5    -0.393093940761E+03   -0.13562E-03   -0.66688E-04  4422   0.102E-01    0.928E-02
DAV:   6    -0.393093928472E+03    0.12289E-04   -0.16646E-04  4720   0.125E-01    0.313E-02
DAV:   7    -0.393093936213E+03   -0.77411E-05   -0.29330E-05  3480   0.237E-02    0.231E-02
DAV:   8    -0.393093938392E+03   -0.21789E-05   -0.19633E-06  2208   0.119E-02
   1 F= -.39309394E+03 E0= -.39309394E+03  d E =-.308939E-32

CsPb2Br5, as DFT relaxed it:
I4/mcm; a 8.461, b 8.461, c 14.972, α 90.0, β 90.0, γ 90.0
Cs 4a 0.500 0.500 0.250
Pb 8h 0.835 0.335 0.500
Br 4c 0.000 0.000 0.500
Br 16l 0.652 0.152 0.369
Cs has 10 Br at 3.67–3.74 Å; Pb has 8 Br at 2.93–3.33 Å.

The relaxation of CsPb2Br5 on the coarser k-mesh, printed by the script:
step   energy/eV  volume/Å³  force/(eV/Å)  pressure/GPa  cycles
   1  -426.91425     568.67        0.0279        -0.744       9
   2  -426.96222    557.347        0.0271        -0.493      10
   3  -426.99544     544.77        0.0129          -0.2      10
   4  -427.00126    535.935        0.0029         0.038      10

VASP's OSZICAR for CsPb2Br5, on the final 3×3×3 k-mesh:
       N       E                     dE             d eps       ncg     rms          rms(c)
DAV:   1    -0.427099444730E+03   -0.42710E+03   -0.29766E+00  1472   0.106E+01    0.217E+00
DAV:   2    -0.427020659209E+03    0.78786E-01   -0.25763E-01  1904   0.322E+00    0.144E+00
DAV:   3    -0.427002887814E+03    0.17771E-01   -0.15613E-01  1776   0.162E+00    0.356E-01
DAV:   4    -0.427000812459E+03    0.20754E-02   -0.26504E-02  1816   0.828E-01    0.278E-01
DAV:   5    -0.427001135837E+03   -0.32338E-03   -0.21342E-03  1584   0.305E-01    0.351E-02
DAV:   6    -0.427001138057E+03   -0.22209E-05   -0.20813E-04  1992   0.115E-01    0.202E-02
DAV:   7    -0.427001144713E+03   -0.66557E-05   -0.26140E-05  1408   0.304E-02    0.679E-03
DAV:   8    -0.427001146300E+03   -0.15871E-05   -0.32100E-06   824   0.174E-02
   1 F= -.42700115E+03 E0= -.42700115E+03  d E =-.456759E-20

Cs4PbBr6, as DFT relaxed it:
R-3c; a 13.593, b 13.593, c 17.268, α 90.0, β 90.0, γ 120.0
Cs 6a 0.333 0.667 0.917
Cs 18e 0.378 0.000 0.250
Pb 6b 0.000 0.000 0.000
Br 36f 0.138 0.501 0.065
Cs has 6 or 8 Br at 3.55–3.77 Å; Pb has 6 Br at 3.04 Å.

The relaxation of Cs4PbBr6 on the coarser k-mesh, printed by the script:
step   energy/eV  volume/Å³  force/(eV/Å)  pressure/GPa  cycles
   1  -517.58696    959.034        0.0272        -0.424       8
   2  -517.63048    939.978        0.0283        -0.177      10
   3  -517.64933    921.099        0.0121         0.037      10

VASP's OSZICAR for Cs4PbBr6, on the final 3×3×3 k-mesh:
       N       E                     dE             d eps       ncg     rms          rms(c)
DAV:   1    -0.518002792481E+03   -0.51800E+03   -0.66287E+00  1752   0.100E+01    0.513E+00
DAV:   2    -0.517708982607E+03    0.29381E+00   -0.76724E-01  2320   0.495E+00    0.301E+00
DAV:   3    -0.517649757548E+03    0.59225E-01   -0.24905E-01  2064   0.178E+00    0.153E+00
DAV:   4    -0.517650732969E+03   -0.97542E-03   -0.35298E-02  2504   0.643E-01    0.503E-01
DAV:   5    -0.517651075238E+03   -0.34227E-03   -0.17447E-03  2200   0.199E-01    0.846E-02
DAV:   6    -0.517651084287E+03   -0.90495E-05   -0.23102E-04  2392   0.925E-02    0.262E-02
DAV:   7    -0.517651107011E+03   -0.22724E-04   -0.46148E-05  1556   0.242E-02    0.617E-03
DAV:   8    -0.517651111624E+03   -0.46128E-05   -0.64125E-06  1312   0.211E-02
   1 F= -.51765111E+03 E0= -.51765111E+03  d E =-.172647E-39

Cs4SrBr6, as DFT relaxed it:
R-3c; a 13.634, b 13.634, c 17.334, α 90.0, β 90.0, γ 120.0
Cs 18e 0.667 0.708 0.083
Cs 6a 0.333 0.667 0.917
Sr 6b 0.000 0.000 0.000
Br 36f 0.306 0.832 0.268
Cs has 6 or 8 Br at 3.56–3.79 Å; Sr has 6 Br at 3.03 Å.

The relaxation of Cs4SrBr6 on the coarser k-mesh, printed by the script:
step   energy/eV  volume/Å³  force/(eV/Å)  pressure/GPa  cycles
   1   -453.3625    974.284        0.0203        -0.521       8
   2  -453.41383    954.924        0.0205        -0.288      12
   3  -453.43768     930.21         0.012         0.044      11

VASP's OSZICAR for Cs4SrBr6, on the final 3×3×3 k-mesh:
       N       E                     dE             d eps       ncg     rms          rms(c)
DAV:   1    -0.453464852246E+03   -0.45346E+03   -0.45136E+00  1432   0.763E+00    0.178E+01
DAV:   2    -0.453446771808E+03    0.18080E-01   -0.13775E-01  1880   0.157E+00    0.989E+00
DAV:   3    -0.453438936648E+03    0.78352E-02   -0.97317E-02  1624   0.810E-01    0.140E+00
DAV:   4    -0.453438863701E+03    0.72947E-04   -0.16486E-02  1680   0.387E-01    0.172E+00
DAV:   5    -0.453438913713E+03   -0.50012E-04   -0.12094E-03  1912   0.112E-01    0.662E-01
DAV:   6    -0.453438905040E+03    0.86736E-05   -0.22504E-04  1728   0.382E-02    0.133E-01
DAV:   7    -0.453438913856E+03   -0.88162E-05   -0.41097E-05  1552   0.191E-02    0.587E-02
DAV:   8    -0.453438912275E+03    0.15808E-05   -0.36448E-06   960   0.731E-03
   1 F= -.45343891E+03 E0= -.45343891E+03  d E =-.244206E-13

The lowest states of the two searches for Cs5Sr2Pb3Br15, in the potential:
group  atoms  Å³/atom  meV/atom
C2        50    37.02       0.0
C2        50    37.02       0.0
C2        50    37.04       0.4
C2        50    37.04       0.4
P-1       50    37.03       0.5
P-1       50    37.04       0.5
P-1       50    37.03       0.5
P-1       50    37.04       0.5
P1        50    37.03       0.5
P1        50    37.03       0.5
P-1       50    37.04       0.5
P1        50    37.02       0.6

The lowest of them:
P1; a 13.292, b 13.293, c 13.759, α 114.8, β 98.3, γ 114.6
Cs 0.751 0.501 0.751
Cs 0.648 0.100 0.252
Cs 0.952 0.305 0.750
Cs 0.848 0.897 0.249
Cs 0.149 0.099 0.750
Cs 0.049 0.701 0.250
Cs 0.348 0.899 0.750
Cs 0.247 0.498 0.250
Cs 0.554 0.702 0.751
Cs 0.451 0.301 0.251
Sr 0.200 0.300 0.500
Sr 0.400 0.600 0.000
Sr 0.599 0.900 0.501
Sr 0.799 0.200 0.000
Pb 0.800 0.700 0.500
Pb 0.000 0.000 0.000
Pb 0.999 0.501 0.500
Pb 0.200 0.802 0.001
Pb 0.399 0.100 0.501
Pb 0.599 0.399 0.000
Br 0.745 0.437 0.459
Br 0.820 0.412 0.957
Br 0.577 0.187 0.042
Br 0.655 0.165 0.544
Br 0.048 0.600 0.751
Br 0.352 0.004 0.251
Br 0.944 0.236 0.457
Br 0.021 0.212 0.957
Br 0.779 0.988 0.044
Br 0.855 0.964 0.543
Br 0.245 0.395 0.750
Br 0.554 0.805 0.251
Br 0.144 0.036 0.458
Br 0.222 0.015 0.959
Br 0.978 0.787 0.042
Br 0.055 0.763 0.541
Br 0.445 0.196 0.750
Br 0.752 0.601 0.250
Br 0.344 0.836 0.457
Br 0.421 0.813 0.958
Br 0.178 0.588 0.043
Br 0.255 0.564 0.543
Br 0.643 0.995 0.750
Br 0.953 0.406 0.251
Br 0.545 0.636 0.458
Br 0.621 0.612 0.957
Br 0.378 0.387 0.043
Br 0.455 0.364 0.543
Br 0.849 0.798 0.750
Br 0.155 0.204 0.250
Cs has 8 or 9 Br at 3.56–4.30 Å; Sr has 6 Br at 2.98–3.04 Å; Pb has 6 Br at 2.97–3.04 Å.

The lowest states of the two searches for Cs2SrPbBr6, in the potential:
group  atoms  Å³/atom  meV/atom
P21/m     20    36.72       0.0
P21/m     20    36.72       0.0
Pmn21     20    36.66       0.5
Pmn21     20    36.66       0.5
Pmc21     20    36.65       0.9
Pmc21     20    36.65       0.9
Pmma      20    37.13       4.7
P21/m     20    37.11       5.1
P21/m     20    37.13       5.1
Imm2      20    37.19       6.3
Amm2      20    37.18       6.4
Cm        20    37.15       6.6

The lowest of them:
P21/m; a 9.611, b 4.590, c 16.650, α 90.0, β 90.9, γ 90.0
Cs 2e 0.585 0.750 0.324
Cs 2e 0.092 0.750 0.169
Sr 2e 0.830 0.750 0.560
Pb 2e 0.334 0.750 0.936
Br 2e 0.696 0.750 0.717
Br 2e 0.191 0.750 0.786
Br 2e 0.838 0.750 0.000
Br 2e 0.339 0.750 0.507
Br 2e 0.971 0.750 0.395
Br 2e 0.473 0.750 0.112
Cs has 9 Br at 3.59–3.95 Å; Sr has 6 Br at 2.93–3.09 Å; Pb has 6 Br at 2.84–3.20 Å.

The lowest states of the two searches for Cs3Mn2HgBr9, in the potential:
group    atoms  Å³/atom  meV/atom
C2/c        60    32.84       0.0
Cmcm        30    32.89       1.2
Cc          60    33.01       1.7
Cc          30    32.75       2.8
P63/mcm     30    32.27       2.9
R32         30    32.30       3.0
R32         30    32.30       3.0
R-3c        30    32.30       3.7
R-3         30    32.29       3.8
P-1         30    32.30       4.2
P6322       30    32.31       4.3
C2          30    32.90       4.9

The lowest of them:
C2/c; a 13.054, b 22.902, c 13.181, α 90.0, β 90.5, γ 90.0
Cs 8f 0.338 0.003 0.883
Cs 8f 0.834 0.171 0.865
Cs 8f 0.335 0.331 0.879
Mn 4e 0.000 0.337 0.750
Mn 8f 0.505 0.166 0.000
Mn 4e 0.000 0.331 0.250
Hg 4e 0.000 0.021 0.750
Hg 4a 0.000 0.000 0.000
Br 8f 0.586 0.088 0.874
Br 8f 0.584 0.249 0.877
Br 8f 0.342 0.169 0.875
Br 8f 0.664 0.164 0.129
Br 8f 0.420 0.084 0.121
Br 8f 0.419 0.244 0.125
Br 8f 0.333 0.489 0.839
Br 8f 0.595 0.419 0.915
Br 8f 0.098 0.096 0.876
Cs has 11 or 12 Br at 3.66–4.32 Å; Mn has 6 Br at 2.66–2.71 Å; Hg has 2 or 4 Br at 2.51–2.69 Å.

The lowest states of the two searches for Cs2MnHgBr6, in the potential:
group  atoms  Å³/atom  meV/atom
P21/c     40    33.72       0.0
P-1       40    33.73       0.0
P21/c     40    33.69       1.0
P21/c     40    33.70       1.0
P2/c      40    33.42       1.8
P-1       40    33.55       1.9
P-1       60    33.79       1.9
P-1       60    33.62       2.0
P1        60    33.70       2.7
P-1       60    33.39       2.7
P-1       40    33.50       3.0
P1        60    33.43       3.4

The lowest of them:
P21/c; a 15.581, b 6.569, c 14.974, α 90.0, β 118.3, γ 90.0
Cs 4e 0.816 0.330 0.894
Cs 4e 0.671 0.699 0.094
Mn 4e 0.501 0.046 0.751
Hg 4e 0.033 0.958 0.830
Br 4e 0.657 0.795 0.837
Br 4e 0.569 0.297 0.907
Br 4e 0.580 0.204 0.167
Br 4e 0.902 0.662 0.371
Br 4e 0.800 0.170 0.131
Br 4e 0.940 0.643 0.126
Cs has 11 Br at 3.57–4.28 Å; Mn has 6 Br at 2.64–2.72 Å; Hg has 4 Br at 2.52–2.77 Å.

The lowest states of the two searches for Cs2HgPbBr6, in the potential:
group  atoms  Å³/atom  meV/atom
P21/m     20    35.12       0.0
P21/m     20    35.12       0.0
P21/c     40    35.44       3.8
Cc        40    35.35       5.8
P1        40    35.28       5.9
P-1       40    35.24       6.0
P-1       20    35.60       6.1
P-1       20    35.60       6.1
Pc        20    35.40       9.2
P1        60    35.41      10.0
P21       20    35.65      10.4
P1        60    35.44      10.7

The lowest of them:
P21/m; a 9.637, b 4.559, c 16.006, α 90.0, β 92.7, γ 90.0
Cs 2e 0.079 0.750 0.820
Cs 2e 0.576 0.750 0.666
Hg 2e 0.177 0.250 0.542
Pb 2e 0.660 0.250 0.936
Br 2e 0.336 0.750 0.493
Br 2e 0.838 0.750 0.003
Br 2e 0.038 0.250 0.404
Br 2e 0.538 0.250 0.121
Br 2e 0.273 0.250 0.692
Br 2e 0.796 0.250 0.785
Cs has 9 Br at 3.51–3.94 Å; Hg has 4 Br at 2.54–2.87 Å; Pb has 6 Br at 2.81–3.23 Å.

The lowest states of the two searches for Cs2SrHgBr6, in the potential:
group  atoms  Å³/atom  meV/atom
P21/m     20    35.82       0.0
P21/m     20    35.83       0.0
P-1       20    36.12       4.7
P-1       20    36.13       4.7
P1        40    35.75       6.1
P1        40    35.75       6.1
Cc        40    35.76       6.1
Cc        40    35.76       6.1
P-1       40    35.73       6.2
Cc        40    35.73       6.3
P21/c     40    35.58       6.5
Cmc21     40    35.98       7.0

The lowest of them:
P21/m; a 9.641, b 4.600, c 16.183, α 90.0, β 93.6, γ 90.0
Cs 2e 0.577 0.250 0.310
Cs 2e 0.081 0.250 0.166
Sr 2e 0.172 0.750 0.444
Hg 2e 0.682 0.750 0.042
Br 2e 0.029 0.750 0.609
Br 2e 0.535 0.750 0.906
Br 2e 0.341 0.250 0.517
Br 2e 0.837 0.250 0.994
Br 2e 0.220 0.250 0.809
Br 2e 0.703 0.250 0.716
Cs has 9 Br at 3.53–4.16 Å; Sr has 6 Br at 2.92–3.10 Å; Hg has 4 Br at 2.53–2.88 Å.

The lowest states of the two searches for Cs2MnPbBr6, in the potential:
group  atoms  Å³/atom  meV/atom
P1        30    35.00       0.0
I4/m      10    34.73       0.4
I4/m      10    34.74       0.4
P21/c     20    34.73       0.4
P-1       20    34.69       0.4
P-1       20    34.67       0.4
C2/m      20    34.68       0.7
C2/m      20    34.68       0.7
C2/m      10    34.79       1.0
C2/m      10    34.79       1.0
P1        60    34.54       1.6
P1        20    35.33       2.2

The lowest of them:
P1; a 7.743, b 7.769, c 20.549, α 79.9, β 79.4, γ 60.3
Cs 0.931 0.834 0.766
Cs 0.177 0.124 0.937
Cs 0.353 0.333 0.396
Cs 0.597 0.599 0.583
Cs 0.784 0.751 0.083
Cs 0.066 0.040 0.228
Mn 0.481 0.444 0.000
Mn 0.264 0.221 0.667
Mn 0.421 0.394 0.165
Pb 0.570 0.489 0.823
Pb 0.961 0.960 0.513
Pb 0.704 0.684 0.333
Br 0.676 0.136 0.925
Br 0.480 0.319 0.725
Br 0.997 0.314 0.776
Br 0.187 0.628 0.920
Br 0.672 0.635 0.928
Br 0.461 0.854 0.730
Br 0.043 0.109 0.618
Br 0.889 0.858 0.389
Br 0.359 0.837 0.433
Br 0.529 0.123 0.558
Br 0.067 0.590 0.608
Br 0.867 0.340 0.432
Br 0.550 0.530 0.243
Br 0.292 0.261 0.080
Br 0.768 0.261 0.084
Br 0.068 0.524 0.236
Br 0.548 0.046 0.238
Br 0.291 0.735 0.083
Cs has 10 to 12 Br at 3.57–4.22 Å; Mn has 6 Br at 2.63–2.72 Å; Pb has 6 Br at 2.86–3.06 Å.

The lowest states of the two searches for CsSrPbBr5, in the potential:
group  atoms  Å³/atom  meV/atom
Cmc21     32    33.24       0.0
Cmc21     32    33.23       0.0
Ima2      16    33.26       0.2
Ima2      16    33.26       0.2
Aem2      32    33.24       0.3
C2/m      32    33.11       1.2
C2/m      32    33.11       1.2
P1        32    33.18       1.6
P1        32    33.18       1.6
C2        32    33.14       2.5
P1        32    33.17       2.5
P1        32    33.17       3.0

The lowest of them:
Cmc21; a 14.848, b 11.966, c 11.972, α 90.0, β 90.0, γ 90.0
Cs 8b 0.249 0.999 0.254
Sr 4a 0.500 0.247 0.650
Sr 4a 0.500 0.902 0.497
Pb 4a 0.500 0.241 0.325
Pb 4a 0.500 0.576 0.485
Br 8b 0.630 0.247 0.150
Br 8b 0.371 0.248 0.848
Br 4a 0.500 0.998 0.751
Br 8b 0.370 0.099 0.504
Br 8b 0.130 0.901 0.505
Br 4a 0.500 0.498 0.253
Cs has 10 Br at 3.64–3.72 Å; Sr has 8 Br at 3.05–3.30 Å; Pb has 6 Br at 2.85–3.35 Å.

The lowest states of the two searches for Cs4MnHgBr8, in the potential:
group  atoms  Å³/atom  meV/atom
Pc        28    38.14       0.0
Pc        28    38.15       0.0
P-1       56    38.08       0.7
P1        28    38.09       0.7
P21       28    38.24       0.8
P21       28    38.24       0.8
P1        56    38.09       0.8
P1        56    38.09       0.8
P1        56    38.09       0.9
P1        28    38.09       1.0
P-1       28    38.10       1.1
P1        28    38.17       1.1

The lowest of them:
Pc; a 7.603, b 13.793, c 10.185, α 90.0, β 90.8, γ 90.0
Cs 2a 0.776 0.078 0.986
Cs 2a 0.764 0.670 0.112
Cs 2a 0.226 0.423 0.028
Cs 2a 0.275 0.111 0.366
Mn 2a 0.274 0.820 0.276
Hg 2a 0.702 0.327 0.220
Br 2a 0.014 0.904 0.178
Br 2a 0.267 0.350 0.696
Br 2a 0.413 0.637 0.844
Br 2a 0.257 0.152 0.018
Br 2a 0.932 0.547 0.803
Br 2a 0.792 0.843 0.823
Br 2a 0.687 0.668 0.467
Br 2a 0.527 0.091 0.681
Cs has 8 or 9 Br at 3.55–4.09 Å; Mn has 4 Br at 2.47–2.50 Å; Hg has 4 Br at 2.58–2.65 Å.

The lowest states of the two searches for Cs6Sr2HgPb3Br18, in the potential:
group  atoms  Å³/atom  meV/atom
P1        60    36.23       0.0
P-1       60    36.18       0.0
P1        60    36.16       0.1
P1        60    36.18       0.1
P1        60    36.21       0.1
P1        60    36.19       0.1
P1        60    36.22       0.1
P1        60    36.17       0.1
P-1       60    36.20       0.2
P1        60    36.19       0.2
P1        60    36.17       0.2
P1        60    36.21       0.2

The lowest of them:
P1; a 10.659, b 13.304, c 17.034, α 100.2, β 97.5, γ 110.7
Cs 0.081 0.998 0.326
Cs 0.584 0.671 0.675
Cs 0.362 0.775 0.168
Cs 0.303 0.889 0.834
Cs 0.416 0.327 0.325
Cs 0.921 0.003 0.677
Cs 0.695 0.110 0.168
Cs 0.640 0.223 0.829
Cs 0.749 0.661 0.325
Cs 0.252 0.338 0.675
Cs 0.030 0.445 0.172
Cs 0.969 0.555 0.829
Sr 0.674 0.006 0.440
Sr 0.547 0.383 0.061
Sr 0.002 0.340 0.437
Sr 0.997 0.661 0.564
Hg 0.773 0.944 0.950
Hg 0.230 0.061 0.049
Pb 0.882 0.717 0.060
Pb 0.342 0.676 0.438
Pb 0.322 0.993 0.562
Pb 0.114 0.284 0.940
Pb 0.659 0.326 0.563
Pb 0.453 0.620 0.937
Br 0.482 0.139 0.995
Br 0.187 0.522 0.000
Br 0.643 0.800 0.503
Br 0.021 0.862 0.497
Br 0.723 0.702 0.888
Br 0.914 0.969 0.089
Br 0.310 0.785 0.616
Br 0.364 0.895 0.385
Br 0.027 0.723 0.216
Br 0.673 0.951 0.810
Br 0.379 0.577 0.288
Br 0.288 0.089 0.716
Br 0.810 0.478 0.998
Br 0.517 0.859 0.002
Br 0.977 0.141 0.506
Br 0.358 0.201 0.499
Br 0.085 0.032 0.909
Br 0.272 0.297 0.110
Br 0.637 0.100 0.610
Br 0.689 0.216 0.387
Br 0.324 0.047 0.188
Br 0.973 0.278 0.782
Br 0.715 0.909 0.281
Br 0.620 0.423 0.714
Br 0.130 0.794 0.998
Br 0.866 0.205 0.001
Br 0.310 0.476 0.502
Br 0.690 0.524 0.500
Br 0.406 0.372 0.889
Br 0.594 0.625 0.112
Br 0.977 0.444 0.607
Br 0.024 0.559 0.395
Br 0.696 0.385 0.220
Br 0.306 0.614 0.782
Br 0.046 0.240 0.281
Br 0.953 0.760 0.721
Cs has 9 Br at 3.56–4.09 Å; Sr has 6 Br at 2.93–3.10 Å; Hg has 3 or 4 Br at 2.51–2.98 Å; Pb has 6 Br at 2.81–3.24 Å.

The lowest states of the two searches for CsSrBr3, in the potential:
group  atoms  Å³/atom  meV/atom
Cmcm      10    37.73       0.0
Cmcm      10    37.78       0.0
Pnma      20    37.14       1.2
Pnma      20    37.14       1.2
Pnma      20    39.41       1.9
Pnma      20    39.38       1.9
Pnma      20    37.18       5.3
Pnma      20    37.18       5.3
Ima2      30    39.70       6.0
P1        60    39.64       6.4
Cm        20    39.66       6.5
Cm        20    39.67       6.5

The lowest of them:
C2221; a 4.493, b 14.651, c 11.463, α 90.0, β 90.0, γ 90.0
Cs 4b 0.500 0.252 0.250
Sr 4a 0.499 0.000 0.500
Br 4b 0.000 0.442 0.250
Br 8c 0.501 0.364 0.955
Cs has 8 Br at 3.58–3.76 Å; Sr has 6 Br at 2.99–3.05 Å.

The lowest states of the two searches for Cs4Pb3Br10, in the potential:
group  atoms  Å³/atom  meV/atom
Immm      17    39.27       0.0
P-1       34    38.58       5.5
P-1       34    38.59       5.5
P-1       34    40.34       5.9
P-1       34    40.35       5.9
P-1       17    38.67       6.5
P-1       17    38.68       6.5
P-1       34    39.32       7.1
P1        34    40.52       7.1
Cc        34    38.95       8.7
P1        34    38.92       9.7
Cm        34    40.45       9.9

The lowest of them:
C2/m; a 25.770, b 4.586, c 13.130, α 90.0, β 120.6, γ 90.0
Cs 4i 0.881 0.000 0.594
Cs 4i 0.119 0.000 0.833
Pb 4i 0.270 0.500 0.769
Pb 2b 0.000 0.500 0.000
Br 4i 0.281 0.000 0.930
Br 4i 0.000 0.500 0.773
Br 4i 0.590 0.500 0.090
Br 4i 0.281 0.000 0.631
Br 4i 0.139 0.500 0.639
Cs has 8 Br at 3.58–3.82 Å; Pb has 6 Br at 2.89–3.12 Å.
